# Fermi surface and conduction: Ga2Ir3Pb3O12, polymorph S77

The nominal charges in Ga2Ir3Pb3O12 are Ga +3, Ir +4, Pb +2 and O -2.

The Fermi surface of state S77, which stands for 100% of the polymorph at 300 K (VASP, r²SCAN; no spin–orbit coupling; BoltzTraP2; directions are Cartesian; ± is the change on a mesh twice as coarse)
| Quantity at 300 K | Value |
| --- | --- |
| Bands that are partly filled | 3 |
| The widest one's width (eV) | 0.43 |
| States per eV and atom | 0.173 ± 0.006 |
| Mean σ/τ (10¹⁹ S/(m s)) | 0.719 ± 0.030 |
| Unscreened plasma energy along (0.00, 0.85, −0.52) (eV) | 0.149 ± 0.012 |
| Unscreened plasma energy along (0.00, 0.52, 0.85) (eV) | 0.204 ± 0.006 |
| Unscreened plasma energy along (1.00, 0.00, 0.00) (eV) | 0.996 ± 0.020 |
| Root mean square speed (10⁶ m/s) | 0.099 |
| Resistivity times free path, for grains side by side (10⁻¹⁶ Ω m²) | 157 ± 1 |
| Seebeck coefficient with one time between collisions (μV/K) | −42 ± 6 |

Spins
4 atoms start with a moment (parallel, which needn't be the lowest order), and on the density's mesh the cell ends with 3.60 μB. The moments are kept fully ordered at every temperature.

Conditions
With the bands that adjoin them, those at the Fermi level span at least 1.9 eV. A large cell folds its bands, so one band's width doesn't show that the electrons are localised. The crystal conducts over twenty times better along (1.00, 0.00, 0.00) than across it. A metal so nearly one-dimensional is prone to a distortion or a spin wave that a larger cell would allow. Across that axis band transport hardly applies. Spin–orbit coupling, which is strong on Ir and Pb, may split bands and reshape the sheets.

Wall time and hardware
VASP, r²SCAN, the density and the bands on the dense mesh, with their sums; 40 atoms; 10237 s on 60 CPUs (AMD EPYC)
